# A search for the whole electrode reaction for F2-1: Na13Li5Cu4Ag2Cl24

Its self-consistent runs, the preliminary ones and those for corrections included. Energies and band edges depend on the cutoff and k-points, and different programs and functionals share no zero
| Program | Functional | Cutoff (eV) | Cell | Å³/atom | k-points | Energy (eV) | Pressure (GPa) | Largest force (eV/Å) |
| --- | --- | --- | --- | --- | --- | --- | --- | --- |
| VASP | r2scan+rvv10 (spin) | 500 | Ag1Cl1 | 21.444 | 10 | −25.80402 |  | 0.0000 |
| VASP | r2scan+rvv10 | 600 | Ag1Cl1 | 20.829 | 8 | −25.82017 | 0.029 | 0.0000 |
| VASP | r2scan+rvv10 | 600 | Ag1Cl1 | 20.829 | 29 | −25.83056 | 0.046 | 0.0000 |
| VASP | r2scan+rvv10 (spin) | 500 | Cl4Cu3 | 20.841 | 8 | −59.62369 |  | 0.0148 |
| VASP | r2scan+rvv10 | 600 | Cl4Cu3 | 20.210 | 12 | −59.58396 | −0.015 | 0.0041 |
| VASP | r2scan+rvv10 (spin) | 500 | Cl4Cu3 | 20.210 | 18 | −59.60930 |  | 0.0197 |
| VASP | r2scan+rvv10 | 500 | Cl4Cu3 | 20.210 | 18 | −59.59861 |  | 0.0186 |
| VASP | r2scan+rvv10 (spin) | 500 | Cl4Cu3 | 20.210 | 18 | −59.60930 |  | 0.0210 |
| VASP | r2scan+rvv10 (spin) | 500 | Cl4Cu3 | 20.210 | 21 | −59.60930 |  | 0.0203 |
| VASP | r2scan+rvv10 (spin) | 600 | Cl4Cu3 | 20.210 | 48 | −59.61347 | 0.206 | 0.0221 |
| VASP | r2scan+rvv10 (spin) | 500 | Li1Cl1 | 16.998 | 10 | −14.03082 |  | 0.0000 |
| VASP | r2scan+rvv10 | 600 | Li1Cl1 | 16.451 | 10 | −14.03993 | −0.006 | 0.0000 |
| VASP | r2scan+rvv10 | 600 | Li1Cl1 | 16.451 | 35 | −14.04104 | 0.012 | 0.0000 |
| VASP | r2scan+rvv10 (spin) | 500 | Na1Cl1 | 21.943 | 10 | −13.30872 |  | 0.0000 |
| VASP | r2scan+rvv10 | 600 | Na1Cl1 | 21.407 | 8 | −13.31157 | 0.001 | 0.0000 |
| VASP | r2scan+rvv10 | 600 | Na1Cl1 | 21.407 | 22 | −13.31332 | 0.087 | 0.0000 |
| VASP | r2scan+rvv10 (spin) | 500 | Li16Ag10 | 16.644 | 4 | −255.78472 |  | 0.0268 |
| VASP | r2scan+rvv10 | 600 | Li16Ag10 | 16.288 | 4 | −256.07213 | 0.004 | 0.0158 |
| VASP | r2scan+rvv10 (spin) | 500 | Li16Ag10 | 16.288 | 8 | −255.66949 |  | 0.0608 |
| VASP | r2scan+rvv10 | 500 | Li16Ag10 | 16.288 | 8 | −255.66948 |  | 0.0631 |
| VASP | r2scan+rvv10 | 600 | Li16Ag10 | 16.288 | 10 | −255.95654 | 0.004 | 0.0564 |
| VASP | r2scan+rvv10 (spin) | 500 | Cu6Li1 | 11.522 | 15 | −67.38644 |  | 0.0407 |
| VASP | r2scan+rvv10 | 600 | Cu6Li1 | 11.385 | 19 | −67.29642 | 0.007 | 0.0022 |
| VASP | r2scan+rvv10 (spin) | 500 | Cu6Li1 | 11.385 | 60 | −67.37368 |  | 0.0218 |
| VASP | r2scan+rvv10 | 500 | Cu6Li1 | 11.385 | 60 | −67.37368 |  | 0.0215 |
| VASP | r2scan+rvv10 | 600 | Cu6Li1 | 11.385 | 96 | −67.31966 | −0.244 | 0.0290 |
| VASP | r2scan+rvv10 (spin) | 500 | Cu1 | 11.454 | 20 | −10.59247 |  | 0.0000 |
| VASP | r2scan+rvv10 | 600 | Cu1 | 11.268 | 72 | −10.54406 | −0.087 | 0.0000 |
| VASP | r2scan+rvv10 (spin) | 500 | Cu1 | 11.268 | 120 | −10.55269 |  | 0.0000 |
| VASP | r2scan+rvv10 | 500 | Cu1 | 11.268 | 120 | −10.55269 |  | 0.0000 |
| VASP | r2scan+rvv10 | 600 | Cu1 | 11.268 | 286 | −10.54507 | 0.047 | 0.0000 |
